# Phonons of Cu in DFT: LiCrGaCuCl6

Calculated with VASP (r²SCAN+rVV10) and phonopy.

## The displacements

| Run | Atom | Displacement (Å) | Energy above the undisplaced cell (meV) | Restoring force over displacement (eV/Å²) | Electronic steps |
| --- | --- | --- | --- | --- | --- |
| 1 | Cu 1 | 0.0000 0.0141 0.0141 | 1.58 | 7.936 | 13 |
| 2 | Cu 1 | 0.0000 −0.0141 −0.0141 | 1.58 | 7.936 | 13 |

## The run that the report quotes

```
DAV:   7    -0.284762363210E+03   -0.50599E-04   -0.25356E-04 12124   0.151E-01    0.307E-01
DAV:   8    -0.284762397298E+03   -0.34087E-04   -0.25996E-04 11364   0.131E-01    0.179E-01
DAV:   9    -0.284762394727E+03    0.25704E-05   -0.14604E-04 11484   0.113E-01    0.107E-01
DAV:  10    -0.284762393087E+03    0.16404E-05   -0.59514E-05 11156   0.650E-02    0.612E-02
DAV:  11    -0.284762390889E+03    0.21974E-05   -0.24718E-05 13492   0.451E-02    0.223E-02
DAV:  12    -0.284762390981E+03   -0.91837E-07   -0.81116E-06 10308   0.241E-02    0.936E-03
DAV:  13    -0.284762390580E+03    0.40105E-06   -0.11533E-06  5356   0.103E-02
   1 F= -.28476239E+03 E0= -.28474187E+03  d E =-.410435E-01
```

```
  FREE ENERGIE OF THE ION-ELECTRON SYSTEM (eV)
  ---------------------------------------------------
  free  energy   TOTEN  =      -284.76239058 eV

  energy  without entropy=     -284.72134705  energy(sigma->0) =     -284.74186881
 POSITION                                       TOTAL-FORCE (eV/Angst)
 -----------------------------------------------------------------------------------
      0.00000      0.01414      0.01414         0.000000     -0.112234     -0.112234
      0.00000      1.78035      1.78035         0.000000      0.031154      0.031154
      0.00000      3.56071      3.56071         0.000000      0.027953      0.027953
      1.78035      0.00000      1.78035         0.016100     -0.001371      0.014127
      1.78035      1.78035      3.56071         0.000089      0.001540      0.001386
      1.78035      3.56071      5.34106        -0.015255      0.013505     -0.001137
      3.56071      0.00000      3.56071         0.015255     -0.001137      0.013505
      3.56071      1.78035      5.34106        -0.016100      0.014127     -0.001371
      3.56071      3.56071      7.12142        -0.000089      0.001386      0.001540
      1.78035      1.78035      0.00000         0.016100      0.014127     -0.001371
      1.78035      3.56071      1.78035         0.000089      0.001386      0.001540
      1.78035      5.34106      3.56071        -0.015255     -0.001137      0.013505
      3.56071      1.78035      1.78035         0.000864      0.000622      0.000622
      3.56071      3.56071      3.56071        -0.000992      0.000443      0.000443
      3.56071      5.34106      5.34106        -0.000136     -0.000726     -0.000726
      5.34106      1.78035      3.56071         0.000000     -0.001917     -0.001785
      5.34106      3.56071      5.34106         0.000000      0.000624     -0.000746
      5.34106      5.34106      7.12142         0.000000     -0.000714      0.000885
      3.56071      3.56071      0.00000         0.015255      0.013505     -0.001137
      3.56071      5.34106      1.78035        -0.016100     -0.001371      0.014127
      3.56071      7.12142      3.56071        -0.000089      0.001540      0.001386
      5.34106      3.56071      1.78035         0.000000     -0.001785     -0.001917
      5.34106      5.34106      3.56071         0.000000     -0.000746      0.000624
      5.34106      7.12142      5.34106         0.000000      0.000885     -0.000714
      7.12142      3.56071      3.56071         0.000992      0.000443      0.000443
      7.12142      5.34106      5.34106         0.000136     -0.000726     -0.000726
      7.12142      7.12142      7.12142        -0.000864      0.000622      0.000622
 -----------------------------------------------------------------------------------
    total drift:                                0.000003     -0.000876     -0.000876
```

## Frequencies at the wave vectors that the supercell holds, in THz

(0.000, 0.000, 0.333): 3.16 3.16 7.04

(0.000, 0.333, −0.333): 4.60 6.66 6.73

(0.000, −0.333, −0.333): 4.79 4.79 6.98
